# A pull to the peak of the stress for S52: Sc2Ti3Si3H30

Its self-consistent runs, the preliminary ones and those for corrections included. Energies and band edges depend on the cutoff and k-points, and different programs and functionals share no zero
| Program | Functional | Cutoff (eV) | Cell | Å³/atom | k-points | Energy (eV) | Pressure (GPa) | Largest force (eV/Å) |
| --- | --- | --- | --- | --- | --- | --- | --- | --- |
| Our DFT code | r2scan+rvv10 | 500 | Sc2Ti3Si3H30 | 11.440 | 50 | −14190.40182 | 0.000 | 0.0003 |
| Our DFT code | r2scan+rvv10 | 500 | Sc2Ti3Si3H30 | 11.433 | 46 | −14190.40915 | −0.004 | 0.0025 |
| Our DFT code | r2scan+rvv10 | 500 | Sc2Ti3Si3H30 | 11.431 | 110 | −14190.40989 | −0.006 | 0.0087 |
| Our DFT code | r2scan+rvv10 | 500 | Sc2Ti3Si3H30 | 11.481 | 82 | −14190.41056 | −0.148 | 0.0004 |
| Our DFT code | r2scan+rvv10 | 500 | Sc2Ti3Si3H30 | 11.596 | 82 | −14190.39956 | −0.466 | 0.0002 |
| Our DFT code | r2scan+rvv10 | 500 | Sc2Ti3Si3H30 | 11.596 | 82 | −14190.40987 | −0.195 | 0.0002 |
| Our DFT code | r2scan+rvv10 | 500 | Sc2Ti3Si3H30 | 11.480 | 82 | −14190.40970 | −0.016 | 0.0006 |
| Our DFT code | r2scan+rvv10 | 500 | Sc2Ti3Si3H30 | 11.480 | 82 | −14190.40940 | −0.148 | 0.0002 |
| Our DFT code | r2scan+rvv10 | 500 | Sc2Ti3Si3H30 | 11.480 | 82 | −14190.40297 | −0.148 | 0.0007 |
| Our DFT code | r2scan+rvv10 | 500 | Sc2Ti3Si3H30 | 11.484 | 82 | −14190.41078 | −0.103 | 0.0003 |
| Our DFT code | r2scan+rvv10 | 500 | Sc2Ti3Si3H30 | 11.636 | 82 | −14190.33458 | −0.507 | 0.0001 |
| Our DFT code | r2scan+rvv10 | 500 | Sc2Ti3Si3H30 | 11.648 | 82 | −14190.33482 | −0.554 | 0.0010 |
| Our DFT code | r2scan+rvv10 | 500 | Sc2Ti3Si3H30 | 11.851 | 82 | −14190.05079 | −1.152 | 0.0002 |
| Our DFT code | r2scan+rvv10 | 500 | Sc2Ti3Si3H30 | 11.855 | 82 | −14190.05142 | −1.222 | 0.0003 |
| Our DFT code | r2scan+rvv10 | 500 | Sc2Ti3Si3H30 | 12.048 | 82 | −14189.58651 | −1.714 | 0.0008 |
| Our DFT code | r2scan+rvv10 | 500 | Sc2Ti3Si3H30 | 12.033 | 82 | −14189.58668 | −1.746 | 0.0019 |
| Our DFT code | r2scan+rvv10 | 500 | Sc2Ti3Si3H30 | 12.195 | 82 | −14189.00605 | −2.083 | 0.0021 |
| Our DFT code | r2scan+rvv10 | 500 | Sc2Ti3Si3H30 | 12.151 | 82 | −14189.00632 | −2.047 | 0.0029 |
| Our DFT code | r2scan+rvv10 | 500 | Sc2Ti3Si3H30 | 12.252 | 82 | −14189.08569 | −1.489 | 0.0013 |
| Our DFT code | r2scan+rvv10 | 500 | Sc2Ti3Si3H30 | 12.207 | 82 | −14189.09486 | −1.455 | 0.0008 |
| Our DFT code | r2scan+rvv10 | 500 | Sc2Ti3Si3H30 | 12.196 | 82 | −14189.09775 | −1.506 | 0.0012 |
| Our DFT code | r2scan+rvv10 | 500 | Sc2Ti3Si3H30 | 12.189 | 82 | −14189.09770 | −1.492 | 0.0092 |
| Our DFT code | r2scan+rvv10 | 500 | Sc2Ti3Si3H30 | 12.095 | 82 | −14189.30506 | −1.910 | 0.0019 |
| Our DFT code | r2scan+rvv10 | 500 | Sc2Ti3Si3H30 | 12.204 | 82 | −14188.69661 | −2.176 | 0.0048 |
| Our DFT code | r2scan+rvv10 | 500 | Sc2Ti3Si3H30 | 12.162 | 82 | −14189.29482 | −1.310 | 0.0035 |
| Our DFT code | r2scan+rvv10 | 500 | Sc2Ti3Si3H30 | 12.036 | 82 | −14189.30095 | −1.232 | 0.0021 |
| Our DFT code | r2scan+rvv10 | 500 | Sc2Ti3Si3H30 | 12.227 | 82 | −14189.29852 | −1.505 | 0.0017 |
| Our DFT code | r2scan+rvv10 | 500 | Sc2Ti3Si3H30 | 12.131 | 82 | −14189.30439 | −1.349 | 0.0016 |
| Our DFT code | r2scan+rvv10 | 500 | Sc2Ti3Si3H30 | 12.123 | 82 | −14189.15725 | −1.978 | 0.0033 |
| Our DFT code | r2scan+rvv10 | 500 | Sc2Ti3Si3H30 | 12.178 | 82 | −14188.86219 | −2.080 | 0.0101 |
| Our DFT code | r2scan+rvv10 | 500 | Sc2Ti3Si3H30 | 12.152 | 82 | −14188.86325 | −2.018 | 0.0059 |
| Our DFT code | r2scan+rvv10 | 500 | Sc2Ti3Si3H30 | 12.145 | 82 | −14188.86371 | −2.024 | 0.0010 |
| Our DFT code | r2scan+rvv10 | 500 | Sc2Ti3Si3H30 | 12.146 | 82 | −14188.86380 | −2.031 | 0.0020 |
